# A search under pressure: CaAlSClO

DFT here is VASP in r²SCAN+rVV10.

S302 at 3 GPa, as DFT relaxed it:
P21/c; a 9.897, b 4.330, c 10.000, α 90.0, β 119.2, γ 90.0
Ca 4e 0.670 0.724 0.212
Al 4e 0.010 0.012 0.358
S 4e 0.165 0.716 0.084
Cl 4e 0.465 0.235 0.103
O 4e 0.897 0.753 0.211
Ca has 7 S/Cl/O at 2.26–2.90 Å; Al has 4 S/O at 1.73–2.26 Å.

VASP's OSZICAR for S302 at 3 GPa, and the stress from its OUTCAR, to which the script adds a correction for the finite basis (the Pulay stress):
       N       E                     dE             d eps       ncg     rms          rms(c)
DAV:   1    -0.202094901432E+03   -0.20209E+03   -0.40577E+00  4008   0.113E+01    0.397E+00
DAV:   2    -0.202101481139E+03   -0.65797E-02   -0.25085E-01  4624   0.384E+00    0.303E+00
DAV:   3    -0.202099101347E+03    0.23798E-02   -0.34536E-02  4488   0.116E+00    0.197E+00
DAV:   4    -0.202099327835E+03   -0.22649E-03   -0.80648E-03  4488   0.723E-01    0.133E-01
DAV:   5    -0.202099241187E+03    0.86648E-04   -0.94611E-04  4376   0.239E-01    0.109E-01
DAV:   6    -0.202099242171E+03   -0.98384E-06   -0.10421E-03  4240   0.214E-01    0.983E-02
DAV:   7    -0.202099204311E+03    0.37860E-04   -0.30456E-04  4064   0.136E-01    0.582E-02
DAV:   8    -0.202099207223E+03   -0.29115E-05   -0.86657E-05  4048   0.348E-02    0.449E-02
DAV:   9    -0.202099210446E+03   -0.32234E-05   -0.21759E-05  3576   0.356E-02
   1 F= -.20209921E+03 E0= -.20209921E+03  d E =-.583485E-23
  in kB      29.11079    28.94427    29.03156     0.00000     0.00000    -0.06412
  external pressure =       29.03 kB  Pullay stress =        0.00 kB

S339 at 3 GPa, as DFT relaxed it:
P21/c; a 8.654, b 4.323, c 9.996, α 90.0, β 91.1, γ 90.0
Ca 4e 0.829 0.730 0.378
Al 4e 0.489 0.486 0.853
S 4e 0.336 0.781 0.501
Cl 4e 0.965 0.743 0.130
O 4e 0.603 0.745 0.762
Ca has 7 S/Cl/O at 2.26–2.91 Å; Al has 4 S/O at 1.73–2.26 Å.

VASP's OSZICAR for S339 at 3 GPa, and the stress from its OUTCAR, to which the script adds a correction for the finite basis (the Pulay stress):
       N       E                     dE             d eps       ncg     rms          rms(c)
DAV:   1    -0.202067920461E+03   -0.20207E+03   -0.40623E+00  4024   0.113E+01    0.397E+00
DAV:   2    -0.202074528159E+03   -0.66077E-02   -0.25119E-01  4632   0.386E+00    0.304E+00
DAV:   3    -0.202072046899E+03    0.24813E-02   -0.34034E-02  4520   0.115E+00    0.198E+00
DAV:   4    -0.202072259060E+03   -0.21216E-03   -0.80825E-03  4472   0.724E-01    0.151E-01
DAV:   5    -0.202072158487E+03    0.10057E-03   -0.97678E-04  4336   0.250E-01    0.108E-01
DAV:   6    -0.202072164194E+03   -0.57070E-05   -0.10828E-03  4224   0.214E-01    0.999E-02
DAV:   7    -0.202072122199E+03    0.41995E-04   -0.32647E-04  4120   0.141E-01    0.602E-02
DAV:   8    -0.202072126721E+03   -0.45213E-05   -0.94710E-05  4040   0.355E-02    0.479E-02
DAV:   9    -0.202072128360E+03   -0.16394E-05   -0.22338E-05  3600   0.351E-02
   1 F= -.20207213E+03 E0= -.20207213E+03  d E =-.337216E-14
  in kB      29.10453    29.03127    29.19368     0.00000     0.00000     0.07757
  external pressure =       29.11 kB  Pullay stress =        0.00 kB

S541 at 3 GPa, as DFT relaxed it:
P1; a 5.420, b 7.564, c 9.559, α 79.6, β 74.7, γ 89.6
Ca 0.188 0.340 0.190
Ca 0.637 0.765 0.216
Ca 0.353 0.714 0.790
Ca 0.872 0.137 0.812
Al 0.944 0.914 0.433
Al 0.445 0.102 0.429
Al 0.591 0.382 0.569
Al 0.079 0.565 0.576
S 0.403 0.107 0.671
S 0.897 0.802 0.675
S 0.647 0.372 0.327
S 0.110 0.674 0.336
Cl 0.542 0.589 0.013
Cl 0.079 0.384 0.927
Cl 0.049 0.876 0.996
Cl 0.511 0.094 0.071
O 0.658 0.937 0.384
O 0.155 0.100 0.384
O 0.863 0.382 0.632
O 0.381 0.552 0.606
Ca has 7 S/Cl/O at 2.27–3.20 Å; Al has 4 S/O at 1.73–2.27 Å.

VASP's OSZICAR for S541 at 3 GPa, and the stress from its OUTCAR, to which the script adds a correction for the finite basis (the Pulay stress):
       N       E                     dE             d eps       ncg     rms          rms(c)
DAV:   1    -0.202006167121E+03   -0.20201E+03   -0.41137E+00  6008   0.115E+01    0.397E+00
DAV:   2    -0.202015288107E+03   -0.91210E-02   -0.26086E-01  6808   0.388E+00    0.309E+00
DAV:   3    -0.202011853933E+03    0.34342E-02   -0.33352E-02  6728   0.128E+00    0.209E+00
DAV:   4    -0.202011911159E+03   -0.57226E-04   -0.90862E-03  6808   0.660E-01    0.143E-01
DAV:   5    -0.202011852916E+03    0.58243E-04   -0.10433E-03  6248   0.250E-01    0.111E-01
DAV:   6    -0.202011818216E+03    0.34700E-04   -0.30867E-04  7000   0.106E-01    0.749E-02
DAV:   7    -0.202011827588E+03   -0.93719E-05   -0.58076E-05  5864   0.649E-02    0.562E-02
DAV:   8    -0.202011817526E+03    0.10062E-04   -0.23386E-05  4736   0.256E-02    0.260E-02
DAV:   9    -0.202011815263E+03    0.22628E-05   -0.17753E-05  4832   0.499E-02
   1 F= -.20201182E+03 E0= -.20201182E+03  d E =-.870679E-13
  in kB      29.04170    28.97402    29.00778     0.06239    -0.02676     0.04376
  external pressure =       29.01 kB  Pullay stress =        0.00 kB

Al2O3 at 3 GPa, as DFT relaxed it:
R-3c; a 4.732, b 4.732, c 12.912, α 90.0, β 90.0, γ 120.0
Al 12c 0.000 0.000 0.148
O 18e 0.694 0.000 0.250
Al has 6 O at 1.85–1.96 Å.

VASP's OSZICAR for Al2O3 at 3 GPa, and the stress from its OUTCAR, to which the script adds a correction for the finite basis (the Pulay stress):
       N       E                     dE             d eps       ncg     rms          rms(c)
DAV:   1    -0.951159281131E+02   -0.95116E+02   -0.14275E+00  3408   0.102E+01    0.206E+00
DAV:   2    -0.950976521063E+02    0.18276E-01   -0.91257E-02  4336   0.311E+00    0.210E+00
DAV:   3    -0.950959279354E+02    0.17242E-02   -0.14682E-02  4336   0.856E-01    0.112E+00
DAV:   4    -0.950967028222E+02   -0.77489E-03   -0.24241E-03  4160   0.666E-01    0.409E-01
DAV:   5    -0.950966912516E+02    0.11571E-04   -0.84049E-04  4216   0.219E-01    0.221E-02
DAV:   6    -0.950966976495E+02   -0.63979E-05   -0.66070E-05  4192   0.675E-02    0.205E-02
DAV:   7    -0.950967151755E+02   -0.17526E-04   -0.31895E-06  2552   0.291E-02    0.592E-03
DAV:   8    -0.950967111926E+02    0.39829E-05   -0.17428E-06  2064   0.102E-02    0.160E-03
DAV:   9    -0.950967115369E+02   -0.34430E-06   -0.30080E-07  2048   0.911E-03
   1 F= -.95096712E+02 E0= -.95096712E+02  d E =-.502283E-16
  in kB      28.04604    28.04604    27.79214     0.00000     0.00000     0.00000
  external pressure =       27.96 kB  Pullay stress =        0.00 kB

CaS at 3 GPa, as DFT relaxed it:
Fm-3m; a 5.590, b 5.590, c 5.590, α 90.0, β 90.0, γ 90.0
Ca 4a 0.000 0.000 0.000
S 4b 0.500 0.000 0.000
Ca has 6 S at 2.79 Å.

VASP's OSZICAR for CaS at 3 GPa, and the stress from its OUTCAR, to which the script adds a correction for the finite basis (the Pulay stress):
       N       E                     dE             d eps       ncg     rms          rms(c)
DAV:   1    -0.244792229872E+02   -0.24479E+02   -0.41453E-01  1328   0.306E+00    0.134E+00
DAV:   2    -0.244763576333E+02    0.28654E-02   -0.16054E-02  1872   0.458E-01    0.863E-01
DAV:   3    -0.244762912999E+02    0.66333E-04   -0.30473E-03  1760   0.184E-01    0.175E-01
DAV:   4    -0.244762871418E+02    0.41580E-05   -0.28630E-04  2064   0.562E-02    0.796E-02
DAV:   5    -0.244762876299E+02   -0.48802E-06   -0.92065E-06  1968   0.144E-02    0.199E-02
DAV:   6    -0.244762884343E+02   -0.80447E-06   -0.35435E-06  1728   0.132E-02    0.718E-03
DAV:   7    -0.244762888516E+02   -0.41725E-06   -0.17710E-07  1248   0.173E-03
   1 F= -.24476289E+02 E0= -.24476289E+02  d E =-.195899E-16
  in kB      29.26953    29.26953    29.26953     0.00000    -0.00000     0.00000
  external pressure =       29.27 kB  Pullay stress =        0.00 kB

CaCl2 at 3 GPa, as DFT relaxed it:
Pbca; a 6.465, b 12.437, c 6.804, α 90.0, β 90.0, γ 90.0
Ca 8c 0.775 0.890 0.451
Cl 8c 0.505 0.036 0.269
Cl 8c 0.671 0.699 0.604
Ca has 7 Cl at 2.67–2.81 Å.

VASP's OSZICAR for CaCl2 at 3 GPa, and the stress from its OUTCAR, to which the script adds a correction for the finite basis (the Pulay stress):
       N       E                     dE             d eps       ncg     rms          rms(c)
DAV:   1    -0.252255559192E+03   -0.25226E+03   -0.81636E+00  6896   0.136E+01    0.493E+00
DAV:   2    -0.252070238845E+03    0.18532E+00   -0.58411E-01  7392   0.484E+00    0.179E+00
DAV:   3    -0.252022360430E+03    0.47878E-01   -0.17098E-01  7408   0.143E+00    0.170E+00
DAV:   4    -0.252019877012E+03    0.24834E-02   -0.14263E-02  8344   0.523E-01    0.499E-01
DAV:   5    -0.252018701273E+03    0.11757E-02   -0.10756E-02  7896   0.367E-01    0.827E-02
DAV:   6    -0.252018739812E+03   -0.38539E-04   -0.59229E-04  7408   0.162E-01    0.824E-02
DAV:   7    -0.252018750064E+03   -0.10252E-04   -0.45153E-05  5576   0.356E-02    0.302E-02
DAV:   8    -0.252018744095E+03    0.59693E-05   -0.10489E-05  4048   0.240E-02
   1 F= -.25201874E+03 E0= -.25201874E+03  d E =-.255257E-33
  in kB      28.59276    29.16453    29.69411     0.00000     0.00000     0.00000
  external pressure =       29.15 kB  Pullay stress =        0.00 kB

CaAl2S4 at 3 GPa, as DFT relaxed it:
Pnma; a 10.876, b 3.542, c 12.618, α 90.0, β 90.0, γ 90.0
Ca 4c 0.239 0.250 0.666
Al 4c 0.417 0.750 0.902
Al 4c 0.558 0.250 0.612
S 4c 0.031 0.750 0.286
S 4c 0.120 0.750 0.528
S 4c 0.203 0.750 0.842
S 4c 0.088 0.250 0.072
Ca has 8 S at 2.81–3.00 Å; Al has 6 S at 2.34–2.45 Å.

VASP's OSZICAR for CaAl2S4 at 3 GPa, and the stress from its OUTCAR, to which the script adds a correction for the finite basis (the Pulay stress):
       N       E                     dE             d eps       ncg     rms          rms(c)
DAV:   1    -0.270298633025E+03   -0.27030E+03   -0.65772E+00  4472   0.887E+00    0.482E+00
DAV:   2    -0.270321850534E+03   -0.23218E-01   -0.50050E-01  6656   0.380E+00    0.425E+00
DAV:   3    -0.270317122954E+03    0.47276E-02   -0.38796E-02  5888   0.764E-01    0.303E+00
DAV:   4    -0.270316824509E+03    0.29844E-03   -0.20324E-02  6064   0.526E-01    0.324E-01
DAV:   5    -0.270316588340E+03    0.23617E-03   -0.28409E-03  5784   0.254E-01    0.173E-01
DAV:   6    -0.270316574716E+03    0.13624E-04   -0.27087E-04  6024   0.623E-02    0.104E-01
DAV:   7    -0.270316591385E+03   -0.16668E-04   -0.14601E-05  3576   0.182E-02    0.658E-02
DAV:   8    -0.270316598713E+03   -0.73284E-05   -0.11777E-05  3680   0.248E-02
   1 F= -.27031660E+03 E0= -.27031660E+03  d E =-.372182E-30
  in kB      30.06895    23.12735    30.67461     0.00000     0.00000     0.00000
  external pressure =       27.96 kB  Pullay stress =        0.00 kB
